# A pull to the peak of the stress for S79: NaFeCuO2

Its self-consistent runs, the preliminary ones and those for corrections included. Energies and band edges depend on the program, functional, cutoff and k-points. A gap that is reported also takes in k-points off these meshes
| Program | Functional | Cutoff (eV) | Cell | Å³/atom | k-points | Energy (eV) | Band edges on its mesh (eV) | Pressure (GPa) | Largest force (eV/Å) |
| --- | --- | --- | --- | --- | --- | --- | --- | --- | --- |
| Our DFT code | r2scan+rvv10 (spin) | 500 | Na4Cu4Fe4O8 | 11.994 | 14 | −54963.13787 | 9.9703 10.4593 | 0.274 | 0.0434 |
| Our DFT code | r2scan+rvv10 (spin) | 500 | Na4Cu4Fe4O8 | 12.072 | 24 | −54963.14130 | 9.8009 10.4283 | 0.001 | 0.0015 |
| Our DFT code | r2scan+rvv10 (spin) | 500 | Na4Cu4Fe4O8 | 12.072 | 46 | −54963.14130 | 9.8690 10.3836 | 0.002 | 0.0014 |
| Our DFT code | r2scan+rvv10 (spin) | 500 | Na4Cu4Fe4O8 | 12.072 | 40 | −54963.14137 | 9.8344 10.4286 | 0.000 | 0.0015 |
| Our DFT code | r2scan+rvv10 (spin) | 500 | Na4Cu4Fe4O8 | 12.125 | 38 | −54963.13676 | 9.7854 10.3282 | 0.017 | 0.0021 |
| Our DFT code | r2scan+rvv10 (spin) | 500 | Na4Cu4Fe4O8 | 12.264 | 38 | −54963.12661 | 9.6329 10.2049 | −0.933 | 0.0007 |
| Our DFT code | r2scan+rvv10 (spin) | 500 | Na4Cu4Fe4O8 | 12.226 | 38 | −54963.12715 | 9.6545 10.2203 | −0.873 | 0.0023 |
| Our DFT code | r2scan+rvv10 (spin) | 500 | Na4Cu4Fe4O8 | 12.148 | 38 | −54963.13738 | 9.7561 10.3041 | −0.184 | 0.0011 |
| Our DFT code | r2scan+rvv10 (spin) | 500 | Na4Cu4Fe4O8 | 12.147 | 38 | −54963.13738 | 9.7570 10.3048 | −0.177 | 0.0013 |
| Our DFT code | r2scan+rvv10 (spin) | 500 | Na4Cu4Fe4O8 | 12.367 | 38 | −54963.07824 | 9.5183 10.0834 | −0.672 | 0.0018 |
| Our DFT code | r2scan+rvv10 (spin) | 500 | Na4Cu4Fe4O8 | 12.369 | 38 | −54963.07826 | 9.5153 10.0810 | −0.693 | 0.0018 |
| Our DFT code | r2scan+rvv10 (spin) | 500 | Na4Cu4Fe4O8 | 12.653 | 38 | −54962.90247 | 9.2761 9.8156 | −1.098 | 0.0006 |
| Our DFT code | r2scan+rvv10 (spin) | 500 | Na4Cu4Fe4O8 | 12.669 | 38 | −54962.90278 | 9.2580 9.8010 | −1.195 | 0.0019 |
| Our DFT code | r2scan+rvv10 (spin) | 500 | Na4Cu4Fe4O8 | 12.680 | 38 | −54962.90284 | 9.2458 9.7918 | −1.259 | 0.0014 |
| Our DFT code | r2scan+rvv10 (spin) | 500 | Na4Cu4Fe4O8 | 12.980 | 38 | −54962.65944 | 9.0180 9.5333 | −0.985 | 0.0046 |
| Our DFT code | r2scan+rvv10 (spin) | 500 | Na4Cu4Fe4O8 | 13.056 | 38 | −54962.66275 | 8.9398 9.4719 | −1.346 | 0.0081 |
| Our DFT code | r2scan+rvv10 (spin) | 500 | Na4Cu4Fe4O8 | 13.064 | 38 | −54962.66275 | 8.9282 9.4648 | −1.418 | 0.0091 |
| Our DFT code | r2scan+rvv10 (spin) | 500 | Na4Cu4Fe4O8 | 13.061 | 38 | −54962.66275 | 8.9328 9.4676 | −1.389 | 0.0080 |
| Our DFT code | r2scan+rvv10 (spin) | 500 | Na4Cu4Fe4O8 | 13.436 | 38 | −54962.45151 | 8.6475 9.1685 | −0.704 | 0.0048 |
| Our DFT code | r2scan+rvv10 (spin) | 500 | Na4Cu4Fe4O8 | 13.486 | 38 | −54962.45444 | 8.5975 9.1287 | −0.893 | 0.0026 |
| Our DFT code | r2scan+rvv10 (spin) | 500 | Na4Cu4Fe4O8 | 13.524 | 38 | −54962.45515 | 8.5593 9.0996 | −1.040 | 0.0024 |
| Our DFT code | r2scan+rvv10 (spin) | 500 | Na4Cu4Fe4O8 | 12.871 | 38 | −54962.78529 | 9.0847 9.6290 | −1.463 | 0.0014 |
| Our DFT code | r2scan+rvv10 (spin) | 500 | Na4Cu4Fe4O8 | 12.859 | 38 | −54962.78537 | 9.0995 9.6393 | −1.382 | 0.0044 |
| Our DFT code | r2scan+rvv10 (spin) | 500 | Na4Cu4Fe4O8 | 13.249 | 38 | −54962.54908 | 8.7906 9.3197 | −1.039 | 0.0086 |
| Our DFT code | r2scan+rvv10 (spin) | 500 | Na4Cu4Fe4O8 | 13.273 | 38 | −54962.54974 | 8.7630 9.2988 | −1.176 | 0.0098 |
| Our DFT code | r2scan+rvv10 (spin) | 500 | Na4Cu4Fe4O8 | 13.282 | 38 | −54962.54988 | 8.7547 9.2912 | −1.203 | 0.0081 |
| Our DFT code | r2scan+rvv10 (spin) | 500 | Na4Cu4Fe4O8 | 12.770 | 38 | −54962.84538 | 9.1670 9.7147 | −1.384 | 0.0121 |
